# Powder patterns and thermal motion: Li4Fe2SnBr14, polymorph S72

DFT here is VASP in r²SCAN+rVV10.

The nominal charges in Li4Fe2SnBr14 are Li +1, Fe +3, Sn +4 and Br -1.

Conventional cell of polymorph S72 at 300 K, from DFT's static cell and the learned potential's expansion by zero-point and thermal motion together
| Space group | a (Å) | b | c | α (°) | β | γ |
| --- | --- | --- | --- | --- | --- | --- |
| P-1 | 6.506 | 6.579 | 13.835 | 76.6 | 81.7 | 86.3 |

Its highest X-ray peaks from 2θ = 3.1° to 70°, simulated for a wavelength of 1.5406 Å and lines 0.12° wide, each given by the reflection that adds the most at its top, and how far the learned potential's own cell would shift that
| h k l | d (Å) | 2θ (°) | Peak's height (highest = 100) | Shift in 2θ (°) |
| --- | --- | --- | --- | --- |
| 1 0 0 | 6.434 | 13.75 | 46 | 0.32 |
| 2 0 0 | 3.217 | 27.71 | 44 | 0.66 |
| 1 1 4 | 3.109 | 28.69 | 37 | 2.00 |
| 1 −1 3 | 3.052 | 29.24 | 37 | 1.22 |
| −1 2 1 | 2.848 | 31.39 | 100 | −0.79 |
| 2 1 4 | 2.485 | 36.12 | 46 | 3.65 |

Mean square displacements in S72 at 300 K, in the learned potential (Å²)
| Li | Fe | Br | Sn |
| --- | --- | --- | --- |
| 0.0340 | 0.0183 | 0.0190 | 0.0151 |

Limits and warnings
Texture, absorption, anomalous scattering and diffuse scattering are left out.
The neutron pattern is the nuclei's alone, with no magnetic lines.
In S72 46% of the rms force at 600 K isn't harmonic, so its values at that temperature and above are rough.
For Li in S72 47% of the rms force isn't harmonic at 300 K, so that element's motion is rough from there.
No separate long-range electric term is added to the phonons, so the splitting of longitudinal from transverse optical modes is missing at Γ and rough near it.
Fluorescence from Fe would raise the background at this wavelength (copper Kα₁).
